# The removal of one atom for S4: Y2V4Cu3O16

Its self-consistent runs, the preliminary ones and those for corrections included. Energies and band edges depend on the cutoff and k-points, and different programs and functionals share no zero
| Program | Functional | Cutoff (eV) | Cell | Å³/atom | k-points | Energy (eV) | Pressure (GPa) | Largest force (eV/Å) |
| --- | --- | --- | --- | --- | --- | --- | --- | --- |
| VASP | r2scan+rvv10 (spin) | 600 | Y2Cu3V4O15 | 12.702 | 10 | −280.64499 | 0.497 | 0.7751 |
| VASP | r2scan+rvv10 (spin) | 600 | Y2Cu3V4O15 | 12.702 | 10 | −280.64499 | 0.522 | 0.7750 |
| VASP | r2scan+rvv10 (spin) | 600 | Y2Cu3V4O15 | 12.702 | 10 | −280.64498 | 0.520 | 0.7742 |
| VASP | r2scan+rvv10 (spin) | 600 | Y2Cu3V4O15 | 12.702 | 10 | −280.64498 | 0.530 | 0.7744 |
| VASP | r2scan+rvv10 (spin) | 600 | Y2Cu3V4O15 | 12.545 | 10 | −280.87748 | 0.000 | 0.0207 |
| VASP | r2scan+rvv10 (spin) | 600 | Y2Cu3V4O15 | 12.462 | 10 | −280.88258 | 0.216 | 1.9770 |
| VASP | r2scan+rvv10 (spin) | 600 | Y2Cu3V4O15 | 12.462 | 10 | −280.85869 | 0.233 | 1.9498 |
| VASP | r2scan+rvv10 (spin) | 600 | Y2Cu3V4O15 | 12.462 | 10 | −280.85708 | 0.246 | 1.8783 |
| VASP | r2scan+rvv10 (spin) | 600 | Y2Cu3V4O15 | 12.462 | 10 | −280.85870 | 0.242 | 1.9492 |
| VASP | r2scan+rvv10 (spin) | 600 | Y2Cu3V4O15 | 12.426 | 10 | −280.99664 | 0.096 | 0.0381 |
| VASP | r2scan+rvv10 (spin) | 600 | Y2Cu3V4O15 | 12.419 | 10 | −281.02285 | −0.042 | 0.0214 |
| VASP | r2scan+rvv10 (spin) | 600 | Y2Cu3V4O15 | 12.426 | 10 | −280.99615 | 0.007 | 0.0357 |
| VASP | r2scan+rvv10 (spin) | 600 | Y2Cu3V4O15 | 12.426 | 10 | −280.99613 | −0.019 | 0.0339 |
| VASP | r2scan+rvv10 (spin) | 600 | Y2Cu3V4O15 | 12.424 | 10 | −281.02384 | −0.044 | 0.0143 |
| VASP | r2scan+rvv10 (spin) | 600 | Y2Cu3V4O15 | 12.424 | 26 | −281.02286 | 0.009 | 0.0149 |
| VASP | r2scan+rvv10 (spin) | 600 | Y2Cu3V4O16 | 11.585 | 10 | −289.41832 | −0.003 | 0.0151 |
| VASP | r2scan+rvv10 (spin) | 600 | Y2Cu3V4O16 | 11.585 | 26 | −289.41822 | 0.014 | 0.0148 |
| VASP | r2scan+rvv10 (spin) | 600 | Y2Cu3V4O16 | 11.587 | 10 | −289.41852 | 0.049 | 0.0248 |
| VASP | r2scan+rvv10 (spin) | 600 | Y2Cu3V4O16 | 11.587 | 26 | −289.41844 | −0.003 | 0.0243 |
| VASP | r2scan+rvv10 (spin) | 600 | Y2Cu3V4O15 | 12.424 | 26 | −281.02286 | 0.013 | 0.0150 |
